# A search for the first reaction for F1-1: Li18ScAlCrGa2FeP12

Its self-consistent runs, the preliminary ones and those for corrections included. Energies and band edges depend on the cutoff and k-points, and different programs and functionals share no zero
| Program | Functional | Cutoff (eV) | Cell | Å³/atom | k-points | Energy (eV) | Pressure (GPa) | Largest force (eV/Å) |
| --- | --- | --- | --- | --- | --- | --- | --- | --- |
| VASP | r2scan+rvv10 (spin) | 500 | Cr4P4 | 12.566 | 16 | −105.29585 |  | 0.1022 |
| VASP | r2scan+rvv10 (spin) | 600 | Cr4P4 | 12.642 | 22 | −105.38688 | −0.025 | 0.0145 |
| VASP | r2scan+rvv10 | 500 | Cr4P4 | 12.642 | 54 | −104.51342 |  | 0.9898 |
| VASP | r2scan+rvv10 (spin) | 500 | Cr4P4 | 12.642 | 54 | −105.31179 |  | 0.0546 |
| VASP | r2scan+rvv10 (spin) | 500 | Cr4P4 | 12.642 | 54 | −105.20005 |  | 0.3878 |
| VASP | r2scan+rvv10 (spin) | 500 | Cr4P4 | 12.642 | 54 | −105.07382 |  | 0.1153 |
| VASP | r2scan+rvv10 (spin) | 500 | Cr4P4 | 12.642 | 54 | −105.39427 |  | 0.2874 |
| VASP | r2scan+rvv10 (spin) | 500 | Cr8P8 | 12.642 | 40 | −211.20477 |  | 0.1930 |
| VASP | r2scan+rvv10 (spin) | 500 | Cr4P4 | 12.642 | 56 | −105.30949 |  | 0.0571 |
| VASP | r2scan+rvv10 (spin) | 500 | Cr8P8 | 12.642 | 63 | −211.02183 |  | 0.5428 |
| VASP | r2scan+rvv10 (spin) | 500 | Cr8P8 | 12.642 | 40 | −210.54479 |  | 0.3437 |
| VASP | r2scan+rvv10 (spin) | 500 | Cr4P4 | 12.642 | 60 | −105.30817 |  | 0.0484 |
| VASP | r2scan+rvv10 (spin) | 500 | Cr4P4 | 14.426 | 52 | −104.91889 |  | 0.6515 |
| VASP | r2scan+rvv10 (spin) | 500 | Cr4P4 | 14.426 | 52 | −105.14059 |  | 0.3967 |
| VASP | r2scan+rvv10 (spin) | 500 | Cr4P4 | 14.426 | 52 | −104.50033 |  | 0.9989 |
| VASP | r2scan+rvv10 (spin) | 600 | Cr4P4 | 13.763 | 22 | −106.06781 | 0.008 | 0.0073 |
| VASP | r2scan+rvv10 (spin) | 600 | Cr4P4 | 13.739 | 20 | −106.07056 | 0.014 | 0.0074 |
| VASP | r2scan+rvv10 (spin) | 600 | Cr8P8 | 13.069 | 14 | −211.55663 | −0.065 | 0.0115 |
| VASP | r2scan+rvv10 (spin) | 600 | Cr4P4 | 13.980 | 20 | −105.76838 | −0.012 | 0.0201 |
| VASP | r2scan+rvv10 (spin) | 600 | Cr4P4 | 13.968 | 20 | −105.76861 | −0.056 | 0.0129 |
| VASP | r2scan+rvv10 (spin) | 600 | Cr4P4 | 13.739 | 81 | −106.06929 | 0.163 | 0.0183 |
| VASP | r2scan+rvv10 (spin) | 600 | Cr4P4 | 13.968 | 81 | −105.75889 | 0.247 | 0.0158 |
| VASP | r2scan+rvv10 (spin) | 500 | Cr4P4 | 12.566 | 60 | −105.29721 |  | 0.1257 |
| VASP | r2scan+rvv10 (spin) | 500 | Cr4P4 | 12.566 | 60 | −105.38540 |  | 0.3082 |
| VASP | r2scan+rvv10 (spin) | 500 | Cr4P4 | 12.566 | 60 | −105.06675 |  | 0.1953 |
| VASP | r2scan+rvv10 (spin) | 500 | Cr4P4 | 13.739 | 52 | −105.45499 |  | 0.5110 |
| VASP | r2scan+rvv10 (spin) | 500 | Cr4P4 | 13.739 | 52 | −105.99468 |  | 0.0181 |
| VASP | r2scan+rvv10 (spin) | 500 | Cr4P4 | 13.739 | 52 | −105.16076 |  | 1.0538 |
| VASP | r2scan+rvv10 (spin) | 500 | Cr4P4 | 13.739 | 52 | −105.44168 |  | 0.5218 |
| VASP | r2scan+rvv10 (spin) | 500 | Cr8P8 | 13.739 | 32 | −211.28038 |  | 0.5718 |
| VASP | r2scan+rvv10 (spin) | 500 | Fe4P4 | 11.047 | 16 | −99.70680 |  | 0.0627 |
| VASP | r2scan+rvv10 (spin) | 600 | Fe4P4 | 11.061 | 24 | −99.98262 | 0.056 | 0.0172 |
| VASP | r2scan+rvv10 | 500 | Fe4P4 | 11.061 | 60 | −99.33775 |  | 0.3709 |
| VASP | r2scan+rvv10 (spin) | 500 | Fe4P4 | 11.061 | 60 | −99.69493 |  | 0.0404 |
| VASP | r2scan+rvv10 (spin) | 500 | Fe4P4 | 11.061 | 60 | −99.81320 |  | 0.0741 |
| VASP | r2scan+rvv10 (spin) | 500 | Fe4P4 | 11.061 | 60 | −99.85314 |  | 0.0580 |
| VASP | r2scan+rvv10 (spin) | 500 | Fe4P4 | 11.061 | 60 | −99.95762 |  | 0.1458 |
| VASP | r2scan+rvv10 (spin) | 500 | Fe8P8 | 11.061 | 48 | −198.68580 |  | 0.3544 |
| VASP | r2scan+rvv10 (spin) | 500 | Fe4P4 | 11.061 | 63 | −99.69807 |  | 0.0717 |
| VASP | r2scan+rvv10 (spin) | 500 | Fe8P8 | 11.061 | 54 | −198.68128 |  | 0.3595 |
| VASP | r2scan+rvv10 (spin) | 500 | Fe4P4 | 11.061 | 69 | −99.69607 |  | 0.0646 |
| VASP | r2scan+rvv10 (spin) | 500 | Fe8P8 | 11.061 | 54 | −198.68130 |  | 0.3630 |
| VASP | r2scan+rvv10 (spin) | 500 | Fe4P4 | 12.622 | 52 | −98.71057 |  | 0.4208 |
| VASP | r2scan+rvv10 (spin) | 500 | Fe4P4 | 12.622 | 52 | −99.35559 |  | 0.5236 |
| VASP | r2scan+rvv10 (spin) | 500 | Fe4P4 | 12.622 | 52 | −99.05486 |  | 0.4396 |
| VASP | r2scan+rvv10 (spin) | 600 | Fe4P4 | 11.211 | 24 | −100.26757 | 0.251 | 0.0128 |
| VASP | r2scan+rvv10 (spin) | 600 | Fe4P4 | 11.225 | 24 | −100.26800 | 0.118 | 0.0191 |
| VASP | r2scan+rvv10 (spin) | 600 | Fe4P4 | 11.211 | 99 | −100.26298 | 0.175 | 0.0073 |
| VASP | r2scan+rvv10 (spin) | 600 | Fe4P4 | 11.225 | 99 | −100.26297 | −0.047 | 0.0242 |
| VASP | r2scan+rvv10 (spin) | 500 | Li6P2 | 14.714 | 10 | −48.40952 |  | 0.0117 |
| VASP | r2scan+rvv10 | 600 | Li6P2 | 14.565 | 8 | −48.41711 | 0.006 | 0.0061 |
| VASP | r2scan+rvv10 | 600 | Li6P2 | 14.565 | 24 | −48.44381 | −0.128 | 0.0093 |
| VASP | r2scan+rvv10 (spin) | 500 | Sc1P1 | 18.893 | 10 | −25.83370 |  | 0.0000 |
| VASP | r2scan+rvv10 | 600 | Sc1P1 | 18.618 | 29 | −25.85864 | 0.175 | 0.0000 |
| VASP | r2scan+rvv10 (spin) | 500 | Sc1P1 | 18.618 | 45 | −25.84605 |  | 0.0000 |
| VASP | r2scan+rvv10 | 500 | Sc1P1 | 18.618 | 45 | −25.84605 |  | 0.0000 |
| VASP | r2scan+rvv10 | 600 | Sc1P1 | 18.618 | 104 | −25.85796 | 0.212 | 0.0000 |
| VASP | r2scan+rvv10 (spin) | 500 | Al2Li6P4 | 16.582 | 11 | −83.34404 |  | 0.0753 |
| VASP | r2scan+rvv10 | 600 | Al2Li6P4 | 16.410 | 6 | −83.25833 | 0.024 | 0.0132 |
| VASP | r2scan+rvv10 | 600 | Al2Li6P4 | 16.410 | 22 | −83.37023 | −0.138 | 0.0824 |
| VASP | r2scan+rvv10 (spin) | 500 | Ga4Li12P8 | 16.342 | 8 | −181.24568 |  | 0.0680 |
| VASP | r2scan+rvv10 | 600 | Ga4Li12P8 | 16.317 | 5 | −180.97805 | 0.001 | 0.0183 |
| VASP | r2scan+rvv10 | 600 | Ga4Li12P8 | 16.317 | 14 | −181.31466 | −0.188 | 0.0776 |
| VASP | r2scan+rvv10 (spin) | 500 | Fe2P4 | 12.525 | 18 | −68.57960 |  | 0.0621 |
| VASP | r2scan+rvv10 | 600 | Fe2P4 | 12.481 | 18 | −68.73065 | 0.037 | 0.0072 |
| VASP | r2scan+rvv10 | 600 | Fe2P4 | 12.481 | 61 | −68.73415 | 0.017 | 0.0106 |
| VASP | r2scan+rvv10 | 600 | Fe2P4 | 12.481 | 60 | −68.73400 | 0.036 | 0.0103 |
| VASP | r2scan+rvv10 (spin) | 500 | Li8P8 | 15.545 | 10 | −113.16765 |  | 0.0945 |
| VASP | r2scan+rvv10 | 600 | Li8P8 | 15.473 | 8 | −113.21393 | −0.013 | 0.0152 |
| VASP | r2scan+rvv10 | 600 | Li8P8 | 15.473 | 30 | −113.21739 | −0.157 | 0.0167 |
| VASP | r2scan+rvv10 (spin) | 500 | Li1Al1O2 | 7.961 | 28 | −34.36705 |  | 0.0672 |
| VASP | r2scan+rvv10 | 600 | Li1Al1O2 | 7.921 | 16 | −34.37169 | 0.074 | 0.0073 |
| VASP | r2scan+rvv10 | 600 | Li1Al1O2 | 7.921 | 88 | −34.37226 | 0.076 | 0.0078 |
